# A shear to the peak of the stress for S6: CoSn4S2N2O12

Its self-consistent runs, the preliminary ones and those for corrections included. Energies and band edges depend on the cutoff and k-points, and different programs and functionals share no zero. A gap that is reported also takes in k-points off these meshes
| Program | Functional | Cutoff (eV) | Cell | Å³/atom | k-points | Energy (eV) | Band edges on its mesh (eV) | Pressure (GPa) | Largest force (eV/Å) |
| --- | --- | --- | --- | --- | --- | --- | --- | --- | --- |
| Our DFT code | r2scan+rvv10 (spin) | 500 | Co2Sn8N4S4O24 | 14.040 | 10 | −77348.24710 | 6.5031 7.0710 | −0.245 | 0.4886 |
| Our DFT code | r2scan+rvv10 (spin) | 500 | Co2Sn8N4S4O24 | 13.994 | 20 | −77348.26082 | 6.5779 7.1192 | 0.001 | 0.0031 |
| Our DFT code | r2scan+rvv10 (spin) | 500 | Co2Sn8N4S4O24 | 13.994 | 52 | −77348.26081 | 6.5779 7.1192 | 0.001 | 0.0030 |
| Our DFT code | r2scan+rvv10 (spin) | 500 | Co2Sn8N4S4O24 | 13.994 | 38 | −77348.26080 | 6.5779 7.1192 | 0.001 | 0.0031 |
| Our DFT code | r2scan+rvv10 (spin) | 500 | Co2Sn8N4S4O24 | 13.994 | 31 | −77348.25874 | 6.5618 7.1201 | 0.007 | 0.0005 |
| Our DFT code | r2scan+rvv10 (spin) | 500 | Co2Sn8N4S4O24 | 14.134 | 31 | −77348.24317 | 6.4188 6.9765 | −0.402 | 0.0013 |
| Our DFT code | r2scan+rvv10 (spin) | 500 | Co2Sn8N4S4O24 | 14.134 | 31 | −77348.22486 | 6.4043 6.9424 | −0.746 | 0.0015 |
| Our DFT code | r2scan+rvv10 (spin) | 500 | Co2Sn8N4S4O24 | 14.134 | 31 | −77348.25505 | 6.4353 6.9811 | −0.130 | 0.0009 |
| Our DFT code | r2scan+rvv10 (spin) | 500 | Co2Sn8N4S4O24 | 13.994 | 31 | −77348.24939 | 6.5645 7.1190 | 0.003 | 0.0008 |
| Our DFT code | r2scan+rvv10 (spin) | 500 | Co2Sn8N4S4O24 | 13.994 | 31 | −77348.25845 | 6.5623 7.1204 | 0.009 | 0.0017 |
| Our DFT code | r2scan+rvv10 (spin) | 500 | Co2Sn8N4S4O24 | 13.999 | 31 | −77348.25877 | 6.5572 7.1148 | −0.001 | 0.0020 |
| Our DFT code | r2scan+rvv10 (spin) | 500 | Co2Sn8N4S4O24 | 14.014 | 31 | −77348.23152 | 6.5461 7.1133 | 0.107 | 0.0022 |
| Our DFT code | r2scan+rvv10 (spin) | 500 | Co2Sn8N4S4O24 | 14.103 | 31 | −77348.23626 | 6.4690 7.0327 | 0.011 | 0.0015 |
| Our DFT code | r2scan+rvv10 (spin) | 500 | Co2Sn8N4S4O24 | 14.108 | 31 | −77348.23629 | 6.4646 7.0279 | 0.001 | 0.0014 |
| Our DFT code | r2scan+rvv10 (spin) | 500 | Co2Sn8N4S4O24 | 14.004 | 31 | −77348.25255 | 6.5529 7.1122 | 0.013 | 0.0019 |
| Our DFT code | r2scan+rvv10 (spin) | 500 | Co2Sn8N4S4O24 | 14.016 | 31 | −77348.25260 | 6.5424 7.1006 | −0.000 | 0.0019 |
| Our DFT code | r2scan+rvv10 (spin) | 500 | Co2Sn8N4S4O24 | 14.032 | 31 | −77348.24283 | 6.5270 7.0881 | 0.016 | 0.0017 |
| Our DFT code | r2scan+rvv10 (spin) | 500 | Co2Sn8N4S4O24 | 14.044 | 31 | −77348.24285 | 6.5165 7.0765 | 0.001 | 0.0019 |
| Our DFT code | r2scan+rvv10 (spin) | 500 | Co2Sn8N4S4O24 | 14.087 | 31 | −77348.24308 | 6.4781 7.0345 | −0.042 | 0.0013 |
| Our DFT code | r2scan+rvv10 (spin) | 500 | Co2Sn8N4S4O24 | 14.102 | 31 | −77348.24319 | 6.4651 7.0214 | −0.055 | 0.0016 |
| Our DFT code | r2scan+rvv10 (spin) | 500 | Co2Sn8N4S4O24 | 14.070 | 31 | −77348.24356 | 6.4944 7.0533 | −0.021 | 0.0024 |
| Our DFT code | r2scan+rvv10 (spin) | 500 | Co2Sn8N4S4O24 | 14.053 | 31 | −77348.24358 | 6.5098 7.0704 | 0.003 | 0.0011 |
| Our DFT code | r2scan+rvv10 (spin) | 500 | Co2Sn8N4S4O24 | 14.091 | 31 | −77348.23553 | 6.4830 7.0473 | 0.020 | 0.0021 |
| Our DFT code | r2scan+rvv10 (spin) | 500 | Co2Sn8N4S4O24 | 14.095 | 31 | −77348.23556 | 6.4746 7.0367 | 0.013 | 0.0015 |
| Our DFT code | r2scan+rvv10 (spin) | 500 | Co2Sn8N4S4O24 | 14.108 | 31 | −77348.23628 | 6.4646 7.0279 | 0.001 | 0.0017 |
| Our DFT code | r2scan+rvv10 (spin) | 500 | Co2Sn8N4S4O24 | 14.034 | 31 | −77348.24809 | 6.5256 7.0843 | −0.004 | 0.0014 |
| Our DFT code | r2scan+rvv10 (spin) | 500 | Co2Sn8N4S4O24 | 14.032 | 31 | −77348.24810 | 6.5280 7.0869 | −0.001 | 0.0018 |
| Our DFT code | r2scan+rvv10 (spin) | 500 | Co2Sn8N4S4O24 | 14.072 | 31 | −77348.23947 | 6.4956 7.0587 | 0.013 | 0.0004 |
| Our DFT code | r2scan+rvv10 (spin) | 500 | Co2Sn8N4S4O24 | 14.080 | 31 | −77348.23954 | 6.4876 7.0493 | 0.002 | 0.0023 |
| Our DFT code | r2scan+rvv10 (spin) | 500 | Co2Sn8N4S4O24 | 14.083 | 31 | −77348.23957 | 6.4853 7.0473 | 0.001 | 0.0023 |

Further known sources of error: the choice of spin order or orbital filling.
